# A search under pressure: K12Mg4Zn3Sn5F36

DFT here is VASP in r²SCAN+rVV10.

Sn at 5 GPa, as DFT relaxed it:
I41/amd (origin choice 1); a 5.672, b 5.672, c 3.151, α 90.0, β 90.0, γ 90.0
Sn 4a 0.000 0.000 0.000
Sn has 6 neighbours at 2.94–3.15 Å.

VASP's OSZICAR for Sn at 5 GPa, and the stress from its OUTCAR, to which the script adds a correction for the finite basis (the Pulay stress):
       N       E                     dE             d eps       ncg     rms          rms(c)
DAV:   1    -0.484085544127E+02   -0.48409E+02   -0.85121E-01 19584   0.183E+01    0.947E-01
DAV:   2    -0.484139771944E+02   -0.54228E-02   -0.26318E-02 19968   0.483E+00    0.737E-01
DAV:   3    -0.484188936253E+02   -0.49164E-02   -0.12954E-02 17208   0.317E+00    0.139E-01
DAV:   4    -0.484189480963E+02   -0.54471E-04   -0.92845E-04 17984   0.143E+00    0.537E-02
DAV:   5    -0.484188877577E+02    0.60339E-04   -0.32279E-04 17616   0.169E-01    0.250E-02
DAV:   6    -0.484188874754E+02    0.28236E-06   -0.33990E-05 13464   0.607E-02    0.586E-03
DAV:   7    -0.484188659173E+02    0.21558E-04   -0.42181E-06 13200   0.544E-02    0.153E-03
DAV:   8    -0.484188752222E+02   -0.93049E-05   -0.42590E-07  7888   0.267E-02    0.172E-03
DAV:   9    -0.484188736663E+02    0.15558E-05   -0.20190E-07  7480   0.162E-02    0.244E-04
DAV:  10    -0.484188739234E+02   -0.25701E-06   -0.16316E-07  7400   0.160E-02
   1 F= -.48418874E+02 E0= -.48416905E+02  d E =-.393771E-02
  in kB      52.97569    52.97569    34.65431     0.00000    -0.00000    -0.00000
  external pressure =       46.87 kB  Pullay stress =        0.00 kB

KZnF3 at 5 GPa, as DFT relaxed it:
Pm-3m; a 3.964, b 3.964, c 3.964, α 90.0, β 90.0, γ 90.0
K 1a 0.000 0.000 0.000
Zn 1b 0.500 0.500 0.500
F 3c 0.000 0.500 0.500
K has 12 F at 2.80 Å; Zn has 6 F at 1.98 Å.

VASP's OSZICAR for KZnF3 at 5 GPa, and the stress from its OUTCAR, to which the script adds a correction for the finite basis (the Pulay stress):
       N       E                     dE             d eps       ncg     rms          rms(c)
DAV:   1    -0.394053577446E+02   -0.39405E+02   -0.64057E-01  2704   0.146E+01    0.122E+00
DAV:   2    -0.393807271551E+02    0.24631E-01   -0.10205E-01  2960   0.102E+01    0.464E-01
DAV:   3    -0.393805399789E+02    0.18718E-03   -0.39017E-03  2944   0.571E-01    0.195E-01
DAV:   4    -0.393802979555E+02    0.24202E-03   -0.12268E-04  3200   0.256E-01    0.910E-02
DAV:   5    -0.393801301160E+02    0.16784E-03   -0.43633E-05  2912   0.616E-02    0.339E-02
DAV:   6    -0.393801057089E+02    0.24407E-04   -0.18561E-06  2320   0.361E-02    0.917E-03
DAV:   7    -0.393801060426E+02   -0.33374E-06   -0.63308E-07  2016   0.245E-02
   1 F= -.39380106E+02 E0= -.39380106E+02  d E =-.147800E-51
  in kB      47.02275    47.02275    47.02275     0.00000    -0.00000     0.00000
  external pressure =       47.02 kB  Pullay stress =        0.00 kB

K2SnF6 at 5 GPa, as DFT relaxed it:
P-3m1; a 5.638, b 5.638, c 4.359, α 90.0, β 90.0, γ 120.0
K 2d 0.667 0.333 0.782
Sn 1b 0.000 0.000 0.500
F 6i 0.662 0.831 0.742
K has 12 F at 2.62–2.82 Å; Sn has 6 F at 1.96 Å.

VASP's OSZICAR for K2SnF6 at 5 GPa, and the stress from its OUTCAR, to which the script adds a correction for the finite basis (the Pulay stress):
       N       E                     dE             d eps       ncg     rms          rms(c)
DAV:   1    -0.845671730928E+02   -0.84567E+02   -0.17785E+00  3664   0.226E+01    0.175E+00
DAV:   2    -0.845611167845E+02    0.60563E-02   -0.69043E-02  3888   0.212E+00    0.127E+00
DAV:   3    -0.845594182228E+02    0.16986E-02   -0.11585E-02  4624   0.229E+00    0.355E-01
DAV:   4    -0.845596143712E+02   -0.19615E-03   -0.11287E-03  4272   0.350E-01    0.215E-01
DAV:   5    -0.845596258968E+02   -0.11526E-04   -0.95821E-05  3808   0.167E-01    0.518E-02
DAV:   6    -0.845596197701E+02    0.61266E-05   -0.17741E-05  4128   0.727E-02    0.225E-02
DAV:   7    -0.845596211568E+02   -0.13867E-05   -0.45083E-07  2096   0.892E-03
   1 F= -.84559621E+02 E0= -.84559621E+02  d E =-.632931E-14
  in kB      47.50457    47.50457    47.31173     0.00000     0.00000    -0.00000
  external pressure =       47.44 kB  Pullay stress =        0.00 kB

KMgF3 at 5 GPa, as DFT relaxed it:
Pm-3m; a 3.885, b 3.885, c 3.885, α 90.0, β 90.0, γ 90.0
K 1b 0.500 0.500 0.500
Mg 1a 0.000 0.000 0.000
F 3d 0.000 0.500 0.000
K has 12 F at 2.75 Å; Mg has 6 F at 1.94 Å.

VASP's OSZICAR for KMgF3 at 5 GPa, and the stress from its OUTCAR, to which the script adds a correction for the finite basis (the Pulay stress):
       N       E                     dE             d eps       ncg     rms          rms(c)
DAV:   1    -0.387400622201E+02   -0.38740E+02   -0.42502E-01  1568   0.686E+00    0.578E-01
DAV:   2    -0.387359209669E+02    0.41413E-02   -0.20524E-02  2160   0.169E+00    0.423E-01
DAV:   3    -0.387356944197E+02    0.22655E-03   -0.12587E-03  2048   0.310E-01    0.199E-01
DAV:   4    -0.387356812894E+02    0.13130E-04   -0.11282E-04  2240   0.159E-01    0.717E-02
DAV:   5    -0.387356888482E+02   -0.75588E-05   -0.64704E-05  1712   0.529E-02    0.484E-02
DAV:   6    -0.387356866294E+02    0.22188E-05   -0.26887E-06  1808   0.261E-02    0.563E-03
DAV:   7    -0.387356864796E+02    0.14982E-06   -0.10039E-06  1440   0.148E-02
   1 F= -.38735686E+02 E0= -.38735686E+02  d E =-.341690E-38
  in kB      47.11831    47.11831    47.11831     0.00000    -0.00000    -0.00000
  external pressure =       47.12 kB  Pullay stress =        0.00 kB
